# Thermal expansion and heat capacity: PoGeO3, polymorph S3

The nominal charges in PoGeO3 are Po +2, Ge +4 and O -2.

Thermal expansion and heat capacity of polymorph S3, from harmonic phonons in PET-MAD
| At 300 K | Value | Error bar | The bar covers |
| --- | --- | --- | --- |
| Volume expansion, first order (10⁻⁶/K) | 33.8 | ±8.5 | supercell, mesh and strain; the two theories; the potential against DFT |
| Volume expansion, quasi-harmonic over volume (10⁻⁶/K) | 28.4 | ±5.5 | the two theories; the fit's range; the potential against DFT |
| Grüneisen parameter, αBV/Cv | 0.67 | ±0.17 | supercell, mesh and strain; the two theories; the potential against DFT |
| Cp (J/(K mol of atoms)) | 19.79 | ±0.14 | supercell, mesh and strain; the expansion's bar |
| Vibrational entropy (J/(K mol of atoms)) | 25.92 | ±0.51 | supercell, mesh and strain; the potential against DFT |
| Static bulk modulus (GPa) | 38.3 | ±1.6 | supercell, mesh and strain; the potential against DFT |
| Bulk modulus, quasi-harmonic over volume (GPa) | 33.9 | ±1.4 | the fit's range; the potential against DFT |
| Cp (J/(g K)) | 0.300 | ±0.002 | supercell, mesh and strain; the expansion's bar |
| Debye temperature of the hot limit, from the mean square frequency (K) | 788 | not calculated | nothing |

Linear expansion of S3 at 300 K, to first order (10⁻⁶/K)
| Run | Along a | Along b | Along c | Least principal value | Middle | Greatest |
| --- | --- | --- | --- | --- | --- | --- |
| Main | −23.6 | 17.6 | 35.6 | −29.5 | 22.6 | 40.7 |
| Repeated with other settings | −27.9 | 22.3 | 30.8 | −29.0 | 24.3 | 31.9 |

Against temperature
| T (K) | Volume expansion, first order (10⁻⁶/K) | Volume expansion, quasi-harmonic over volume (10⁻⁶/K) | Cp, first order (J/(g K)) | Bulk modulus, quasi-harmonic over volume (GPa) |
| --- | --- | --- | --- | --- |
| 100 | 22.8 | 14.9 | 0.162 | 37.2 |
| 200 | 30.4 | 23.1 | 0.251 | 35.6 |
| 300 | 33.8 | 28.4 | 0.300 | 33.9 |
| 400 | 35.5 | 32.6 | 0.330 | 32.1 |
| 600 | 37.0 | 40.9 | 0.361 | 28.3 |

Sources of the error bar on the first-order volume expansion of S3, added in quadrature
| Source | Arithmetic | Change (10⁻⁶/K) |
| --- | --- | --- |
| supercell, mesh and strain | 27.28 − 33.77 | −6.49 |
| the two theories | 28.36 − 33.77 | −5.41 |
| the potential against DFT | 33.77 × (0.96²/0.95 − 1) | −1.01 |

Limits and warnings
No bar covers anharmonicity beyond the quasi-harmonic level or the functional's error. The test against DFT enters only as overall ratios of the forces in a fixed cell, and strains nothing, so the potential's error can be far over these bars, most of all in the bulk modulus.
Even at 100 K the two routes give 22.8 and 14.9 × 10⁻⁶/K for S3, so their difference may be partly numerical.
For these phonons DFT's structure of S3 was relaxed afresh in PET-MAD, which changed it by −2.4% in volume and up to 0.42 Å in an atom's place. The phonons are those of the result, which can differ from the search's structure too.
No separate long-range electric term is added to the phonons, so the splitting of longitudinal from transverse optical modes is missing at Γ and rough near it.
Values above room temperature assume that the phase survives. The electrons' heat capacity is left out.

Potential
The potential here is PET-MAD (pet-mad-s v1.6.0), an open one that learned r²SCAN and covers these elements. It has no spin–orbit coupling, and no bar covers that. Po is given a mass of 208.98, and the heat and damage of radioactive decay are left out.

Wall time and hardware
The relaxation and the phonons at rest, under strain and at each volume, with their tests, in PET-MAD, for S3 (60 atoms in the cell): 2,397 s on 60 CPU cores, of which the potential used 20.
